# The insertion of one atom for F3-1: Th4Sc2Pd2O13

Its self-consistent runs, the preliminary ones and those for corrections included. Energies and band edges depend on the cutoff and k-points, and different programs and functionals share no zero
| Program | Functional | Cutoff (eV) | Cell | Å³/atom | k-points | Energy (eV) | Pressure (GPa) | Largest force (eV/Å) |
| --- | --- | --- | --- | --- | --- | --- | --- | --- |
| VASP | r2scan+rvv10 | 600 | Pd2Sc2Th4O14 | 13.219 | 8 | −513.57397 | 0.221 | 0.5697 |
| VASP | r2scan+rvv10 (spin) | 600 | Pd2Sc2Th4O14 | 13.219 | 8 | −513.57397 | 0.218 | 0.5691 |
| VASP | r2scan+rvv10 (spin) | 600 | Pd2Sc2Th4O14 | 13.219 | 8 | −513.57397 | 0.232 | 0.5716 |
| VASP | r2scan+rvv10 | 600 | Pd2Sc2Th4O14 | 13.212 | 8 | −513.59883 | 0.055 | 0.0079 |
| VASP | r2scan+rvv10 | 600 | Pd2Sc2Th4O14 | 13.585 | 8 | −513.30756 | 0.005 | 0.5902 |
| VASP | r2scan+rvv10 (spin) | 600 | Pd2Sc2Th4O14 | 13.585 | 8 | −513.30756 | 0.014 | 0.5901 |
| VASP | r2scan+rvv10 (spin) | 600 | Pd2Sc2Th4O14 | 13.585 | 8 | −513.30756 | 0.012 | 0.5901 |
| VASP | r2scan+rvv10 | 600 | Pd2Sc2Th4O14 | 13.416 | 8 | −513.36908 | −0.007 | 0.0257 |
| VASP | r2scan+rvv10 | 600 | Pd2Sc2Th4O14 | 13.212 | 8 | −513.59882 | −0.002 | 0.0057 |
| VASP | r2scan+rvv10 (spin) | 600 | Pd2Sc2Th4O14 | 13.208 | 8 | −513.59868 | 0.047 | 0.0177 |
| VASP | r2scan+rvv10 (spin) | 600 | Pd2Sc2Th4O14 | 13.207 | 8 | −513.59867 | 0.065 | 0.0176 |
| VASP | r2scan+rvv10 (spin) | 600 | Pd2Sc2Th4O14 | 13.211 | 8 | −513.59880 | 0.005 | 0.0151 |
| VASP | r2scan+rvv10 (spin) | 600 | Pd2Sc2Th4O14 | 13.211 | 8 | −513.59878 | −0.019 | 0.0152 |
| VASP | r2scan+rvv10 | 600 | Pd2Sc2Th4O14 | 13.212 | 20 | −513.59854 | −0.002 | 0.0055 |
| VASP | r2scan+rvv10 | 600 | Pd2Sc2Th4O13 | 13.318 | 6 | −508.36425 | 0.086 | 0.0108 |
| VASP | r2scan+rvv10 | 600 | Pd2Sc2Th4O13 | 13.318 | 13 | −508.36377 | 0.068 | 0.0112 |
| VASP | r2scan+rvv10 | 600 | Pd2Sc2Th4O13 | 13.322 | 8 | −508.36298 | 0.013 | 0.0323 |
| VASP | r2scan+rvv10 | 600 | Pd2Sc2Th4O13 | 13.322 | 20 | −508.36290 | 0.014 | 0.0324 |
| VASP | r2scan+rvv10 | 600 | Pd2Sc2Th4O14 | 13.212 | 20 | −513.59854 | 0.010 | 0.0057 |
| VASP | r2scan+rvv10 (spin) | 500 | Pd2O2 | 12.539 | 18 | −56.13627 |  | 0.0000 |
| VASP | r2scan+rvv10 | 600 | Pd2O2 | 12.369 | 24 | −56.15381 | 0.167 | 0.0000 |
| VASP | r2scan+rvv10 (spin) | 500 | Pd2O2 | 12.369 | 40 | −56.13822 |  | 0.0000 |
| VASP | r2scan+rvv10 | 500 | Pd2O2 | 12.369 | 40 | −56.13822 |  | 0.0000 |
| VASP | r2scan+rvv10 (spin) | 500 | Pd4O4 | 12.369 | 20 | −112.27782 |  | 0.0000 |
| VASP | r2scan+rvv10 | 600 | Pd2O2 | 12.369 | 216 | −56.14972 | 0.126 | 0.0000 |
| VASP | r2scan+rvv10 (spin) | 500 | Sc16O24 | 11.878 | 4 | −512.31870 |  | 0.0277 |
| VASP | r2scan+rvv10 | 600 | Sc16O24 | 11.799 | 3 | −512.43558 | 0.030 | 0.0024 |
| VASP | r2scan+rvv10 | 600 | Sc16O24 | 11.799 | 8 | −512.43739 | 0.024 | 0.0014 |
| VASP | r2scan+rvv10 (spin) | 500 | Th1O2 | 14.642 | 10 | −97.56986 |  | 0.0000 |
| VASP | r2scan+rvv10 | 600 | Th1O2 | 14.566 | 8 | −97.57000 | 0.072 | 0.0000 |
| VASP | r2scan+rvv10 | 600 | Th1O2 | 14.566 | 22 | −97.57021 | 0.070 | 0.0000 |
| VASP | r2scan+rvv10 (spin) | 500 | Sc4Pd4O14 | 10.731 | 4 | −265.91534 |  | 0.0323 |
| VASP | r2scan+rvv10 | 600 | Sc4Pd4O14 | 10.641 | 3 | −266.00343 | 0.038 | 0.0001 |
| VASP | r2scan+rvv10 | 600 | Sc4Pd4O14 | 10.641 | 10 | −266.00654 | 0.081 | 0.0025 |
